# Fermi surface and conduction: NaFeCuO2, polymorph S33

The nominal charges in NaFeCuO2 are Na +1, Fe +2, Cu +1 and O -2.

The Fermi surface of state S33, which stands for 100% of the polymorph at 300 K (VASP, r²SCAN+U; no spin–orbit coupling; BoltzTraP2; directions are Cartesian; ± is the change on a mesh twice as coarse)
| Quantity at 300 K | Value |
| --- | --- |
| Bands that are partly filled | 10 |
| The widest one's width (eV) | 1.06 |
| States per eV and atom | 0.139 ± 0.001 |
| Mean σ/τ (10¹⁹ S/(m s)) | 2.64 ± 0.04 |
| Unscreened plasma energy along (0.97, 0.00, 0.24) (eV) | 0.088 ± 0.010 |
| Unscreened plasma energy along (−0.24, 0.00, 0.97) (eV) | 0.87 ± 0.08 |
| Unscreened plasma energy along (0.00, 1.00, 0.00) (eV) | 1.76 ± 0.06 |
| Root mean square speed (10⁶ m/s) | 0.20 |
| Resistivity times free path, for grains side by side (10⁻¹⁶ Ω m²) | 95.4 ± 2.5 |
| Seebeck coefficient with one time between collisions (μV/K) | −11.5 ± 0.9 |

Spins
12 atoms start with a moment (opposed, as in the lowest of the calculated orders), and on the density's mesh the cell ends with 20.34 μB. The moments are kept fully ordered at every temperature. U − J is 2.7 eV on Fe, as fixed by matching HSE06's moment in this compound.

Conditions
The crystal conducts over twenty times worse along (0.97, 0.00, 0.24) than across it, so band transport hardly applies that way. The open shells' filling and moments are those in which this run settled, from one start. A lower state could change these values by far more than their error bars.

Wall time and hardware
VASP, r²SCAN+U, the density and the bands on the dense mesh, with their sums; 60 atoms; 12548 s on 60 CPUs (AMD EPYC)
